# A search for the first reaction for S1: ZnSb12O19

Its self-consistent runs, the preliminary ones and those for corrections included. Energies and band edges depend on the program, functional, cutoff and k-points
| Program | Functional | Cutoff (eV) | Cell | Å³/atom | k-points | Energy (eV) | Pressure (GPa) | Largest force (eV/Å) |
| --- | --- | --- | --- | --- | --- | --- | --- | --- |
| VASP | r2scan+rvv10 (spin) | 500 | Sb8O12 | 16.799 | 8 | −300.57748 |  | 0.0782 |
| VASP | r2scan+rvv10 | 600 | Sb8O12 | 16.340 | 6 | −300.61836 | 0.065 | 0.0147 |
| VASP | r2scan+rvv10 | 600 | Sb8O12 | 16.340 | 18 | −300.62716 | 0.037 | 0.0147 |
| VASP | r2scan+rvv10 (spin) | 500 | Zn4Sb8O16 | 15.572 | 6 | −371.18231 |  | 0.1352 |
| VASP | r2scan+rvv10 | 600 | Zn4Sb8O16 | 15.247 | 5 | −371.21574 | −0.005 | 0.0056 |
| VASP | r2scan+rvv10 | 600 | Zn4Sb8O16 | 15.247 | 12 | −371.22190 | 0.154 | 0.0061 |
| VASP | r2scan+rvv10 (spin) | 500 | Sb8O12 | 18.829 | 3 | −300.31482 |  | 0.0093 |
| VASP | r2scan+rvv10 | 600 | Sb8O12 | 17.194 | 3 | −300.48117 | −0.010 | 0.0025 |
| VASP | r2scan+rvv10 | 600 | Sb8O12 | 17.194 | 8 | −300.53148 | −0.084 | 0.0152 |
| VASP | r2scan+rvv10 (spin) | 500 | Mg4O8 | 9.434 | 8 | −85.56784 |  | 0.1088 |
| VASP | r2scan+rvv10 | 600 | Mg4O8 | 9.289 | 6 | −85.58660 | 0.085 | 0.0065 |
| VASP | r2scan+rvv10 | 600 | Mg4O8 | 9.289 | 22 | −85.58614 | 0.089 | 0.0067 |
| VASP | r2scan+rvv10 (spin) | 500 | Mg1O1 | 9.263 | 16 | −15.89598 |  | 0.0000 |
| VASP | r2scan+rvv10 | 600 | Mg1O1 | 9.173 | 16 | −15.89379 | 0.041 | 0.0000 |
| VASP | r2scan+rvv10 | 600 | Mg1O1 | 9.173 | 47 | −15.89402 | 0.042 | 0.0000 |
| VASP | r2scan+rvv10 (spin) | 500 | Mg12O12 | 9.341 | 7 | −189.66485 |  | 0.0317 |
| VASP | r2scan+rvv10 | 600 | Mg12O12 | 9.227 | 6 | −189.64492 | 0.024 | 0.0032 |
| VASP | r2scan+rvv10 | 600 | Mg12O12 | 9.227 | 14 | −189.64770 | 0.016 | 0.0028 |
| VASP | r2scan+rvv10 (spin) | 500 | Mg8O8 | 9.372 | 8 | −126.07959 |  | 0.0653 |
| VASP | r2scan+rvv10 | 600 | Mg8O8 | 9.251 | 8 | −126.07333 | 0.035 | 0.0068 |
| VASP | r2scan+rvv10 | 600 | Mg8O8 | 9.251 | 21 | −126.07384 | 0.040 | 0.0067 |
| VASP | r2scan+rvv10 (spin) | 500 | Mg4Sb8O16 | 15.413 | 6 | −365.61495 |  | 0.0669 |
| VASP | r2scan+rvv10 | 600 | Mg4Sb8O16 | 15.085 | 5 | −365.66373 | −0.013 | 0.0119 |
| VASP | r2scan+rvv10 | 600 | Mg4Sb8O16 | 15.085 | 12 | −365.66684 | −0.025 | 0.0090 |
